# The study of a defect in HSE06 for F1-1: SrLi2ThO4

Its self-consistent runs, the preliminary ones and those for corrections included. Energies and band edges depend on the cutoff and k-points, and different programs and functionals share no zero. A gap that is reported also takes in k-points off these meshes
| Program | Functional | Cutoff (eV) | Cell | Å³/atom | k-points | Energy (eV) | Band edges on its mesh (eV) | Pressure (GPa) | Largest force (eV/Å) |
| --- | --- | --- | --- | --- | --- | --- | --- | --- | --- |
| Our DFT code | r2scan+rvv10 | 500 | Li4Sr2Th2O8 | 12.860 | 26 | −38983.81686 | 8.1706 12.7224 | −0.299 | 0.0231 |
| Our DFT code | r2scan+rvv10 | 500 | Li4Sr2Th2O8 | 12.834 | 26 | −38983.81767 | 8.1947 12.7550 | 0.002 | 0.0059 |
| Our DFT code | r2scan+rvv10 | 500 | Li4Sr2Th2O8 | 12.834 | 101 | −38983.81769 | 8.1948 12.7550 | 0.002 | 0.0059 |
| Our DFT code | r2scan (the frozen core as stored) | 500 | Li4Sr2Th2O8 | 12.834 | 26 | −38996.17974 | 8.2161 12.8372 | 1.145 | 0.0129 |
| Our DFT code | r2scan (the frozen core as stored) | 500 | Li4Sr2Th2O8 | 12.834 | 101 | −38996.17975 | 8.2161 12.8372 | 1.145 | 0.0129 |
| Our DFT code | r2scan (the frozen core as stored) | 500 | Li4Sr2Th2O8 | 12.834 | 101 | −38996.17975 | 8.2161 12.8372 |  |  |
| Our DFT code | hse06 (the frozen core as stored) | 500 | Li4Sr2Th2O8 | 12.834 | 19 | −38947.82337 | 7.4790 13.0755 |  |  |
| Our DFT code | r2scan (the frozen core as stored) | 500 | Li4Sr2Th2O8 | 12.834 | 46 | −38996.17974 | 8.2161 12.8372 | 1.145 | 0.0129 |
| VASP | r2scan | 420 | Li4Sr2Th2O8 | 12.834 | 46 | −283.19900 |  | −0.513 | 0.0325 |
| VASP | r2scan+rvv10 | 420 | Li4Sr2Th2O8 | 12.834 | 46 | −280.81793 |  | −1.492 | 0.0249 |
| Our DFT code | r2scan | 500 | Li4Sr2Th2O8 | 12.834 | 26 | −38996.18116 | 8.2158 12.8355 | 1.139 | 0.0135 |
| Our DFT code | r2scan | 500 | Li4Sr2Th2O8 | 12.834 | 101 | −38996.18118 | 8.2158 12.8355 | 1.139 | 0.0135 |
| Our DFT code | r2scan | 500 | Li4Sr2Th2O8 | 12.834 | 26 | −38996.18116 | 8.2158 12.8355 |  |  |

Its other runs
| Program | Run | Functional | Cutoff or basis | Atoms | k-mesh | Charge | Energy (eV) | Levels round the gap (eV) |
| --- | --- | --- | --- | --- | --- | --- | --- | --- |
| VASP | supercell | pbesol | 300 eV | 96 | one point |  | −690.63238 | 2.951 3.042 7.362 7.382 |
| VASP | supercell | pbesol | 300 eV | 95 | one point | +2 | −690.32965 | 2.916 3.044 5.956 7.323 |
| VASP | supercell | pbesol | 300 eV | 95 | one point | +2 | −690.08075 | 2.921 3.044 5.605 7.120 |
| VASP | supercell | pbesol | 300 eV | 95 | one point | +2 | −689.78251 | 2.921 3.030 5.546 7.038 |
| VASP | supercell | pbesol | 300 eV | 95 | one point |  | −678.67990 | 2.960 6.134 7.211 7.340 |
| VASP | supercell | pbesol | 300 eV | 95 | one point |  | −678.68218 | 2.960 6.112 7.194 7.339 |
| VASP | supercell | pbesol | 300 eV | 95 | one point | -2 | −664.58340 | 6.170 6.902 7.239 7.329 |
| VASP | supercell | pbesol | 300 eV | 95 | one point | -2 | −664.58247 | 6.170 6.903 7.241 7.324 |
| VASP | supercell | pbesol | 300 eV | 95 | one point | -1 | −671.69024 | 6.091 6.819 7.286 7.320; 2.946 6.291 7.264 7.326 |
| VASP | supercell | pbesol | 300 eV | 95 | one point | -1 | −671.69101 | 6.084 6.805 7.290 7.321; 2.947 6.285 7.268 7.326 |
| VASP | supercell | pbesol | 300 eV | 95 | one point | -1 | −671.68959 | 6.093 6.817 7.289 7.324; 2.947 6.293 7.269 7.329 |
| VASP | supercell | pbesol | 300 eV | 95 | one point | +1 | −684.89134 | 3.000 5.296 7.075 7.355; 2.886 3.002 6.476 7.305 |
| VASP | supercell | pbesol | 300 eV | 95 | one point | +1 | −684.89053 | 3.001 5.293 7.063 7.354; 2.888 3.002 6.472 7.301 |
| VASP | supercell | pbesol | 300 eV | 95 | one point | +1 | −684.89119 | 3.000 5.297 7.074 7.353; 2.887 3.001 6.476 7.304 |
| VASP | supercell | r2scan+rvv10 | 420 eV | 96 | one point |  | −1684.94092 | 2.540 2.635 7.515 7.533 |
| VASP | supercell | r2scan+rvv10 | 420 eV | 95 | one point | +2 | −1683.28775 | 2.512 2.643 5.856 7.454 |
| VASP | supercell | r2scan+rvv10 | 420 eV | 95 | one point |  | −1671.91560 | 2.561 5.958 7.322 7.487 |
| VASP | supercell | r2scan+rvv10 | 420 eV | 95 | one point | -2 | −1657.73533 | 6.058 6.858 7.330 7.465 |
| VASP | supercell | r2scan+rvv10 | 420 eV | 95 | one point | -1 | −1665.05993 | 5.880 6.493 7.411 7.467; 2.546 6.052 7.436 7.475 |
| VASP | supercell | r2scan+rvv10 | 420 eV | 95 | one point | +1 | −1678.12064 | 2.600 4.884 7.156 7.497; 2.482 2.601 6.437 7.387 |
| VASP | supercell | hse06 | 420 eV | 95 | one point | +2 | −787.43568 | 1.790 1.929 6.186 7.835 |
| VASP | supercell | hse06 | 420 eV | 96 | one point |  | −789.91570 | 1.812 1.915 7.919 7.942 |
| VASP | supercell | hse06 | 420 eV | 95 | one point | +1 | −782.18756 | 1.881 4.585 7.429 7.868; 1.758 1.883 6.640 7.756 |
| VASP | supercell | hse06 | 420 eV | 95 | one point |  | −776.03569 | 1.837 5.660 7.629 7.886 |
| VASP | supercell | hse06 | 420 eV | 95 | one point | -1 | −769.05324 | 5.569 6.376 7.720 7.851; 1.819 5.845 7.789 7.858 |
| VASP | supercell | hse06 | 420 eV | 95 | one point | -2 | −761.67716 | 5.799 6.779 7.579 7.827 |
